# Powder patterns and thermal motion: Na2Li3In2Cu3Ag2Sn4S2O12, polymorph S3

DFT here is VASP in r²SCAN+rVV10.

The nominal charges in Na2Li3In2Cu3Ag2Sn4S2O12 are Na +1, Li +1, In +1, Cu +1, Ag +1, Sn +4, S -2 and O -2.

Conventional cell of polymorph S3 at 300 K, from DFT's static cell and the learned potential's expansion by zero-point and thermal motion together
| Space group | a (Å) | b | c | α (°) | β | γ |
| --- | --- | --- | --- | --- | --- | --- |
| P1 | 9.056 | 9.407 | 10.788 | 90.1 | 91.4 | 110.7 |

Its highest X-ray peaks from 2θ = 3.1° to 70°, simulated for a wavelength of 1.5406 Å and lines 0.12° wide, each given by the reflection that adds the most at its top, and how far the learned potential's own cell would shift that
| h k l | d (Å) | 2θ (°) | Peak's height (highest = 100) | Shift in 2θ (°) |
| --- | --- | --- | --- | --- |
| 0 1 0 | 8.801 | 10.04 | 63 | 0.03 |
| 1 −1 0 | 7.586 | 11.66 | 100 | 0.02 |
| 2 0 0 | 4.235 | 20.96 | 50 | −0.08 |
| −1 3 2 | 2.709 | 33.04 | 33 | 0.14 |
| 0 3 −2 | 2.588 | 34.63 | 40 | 0.13 |
| 1 0 4 | 2.550 | 35.17 | 27 | 0.04 |

Mean square displacements in S3 at 300 K, in the learned potential (Å²)
| Li | O | Na | S | Cu | Ag | In | Sn |
| --- | --- | --- | --- | --- | --- | --- | --- |
| 0.0137 | 0.0071 | 0.0212 | 0.0106 | 0.0142 | 0.0146 | 0.0076 | 0.0047 |

Limits and warnings
Texture, absorption, anomalous scattering and diffuse scattering are left out.
Neutrons are strongly absorbed by natural In, and that absorption is left out.
For Cu in S3 40% of the rms force isn't harmonic at 300 K, so that element's motion is rough from there.
No separate long-range electric term is added to the phonons, so the splitting of longitudinal from transverse optical modes is missing at Γ and rough near it.
